# Local structure and the atoms' vibrations: K8MnZn2Co2Cu2PtF24, polymorph S366

The nominal charges in K8MnZn2Co2Cu2PtF24 are K +1, Mn +2, Zn +2, Co +2, Cu +2, Pt +2 and F -1.

Local structure and the atoms' vibrations of polymorph S366: near contacts, from the learned potential's harmonic phonons
| Pair | Contacts in the primitive cell | Mean length (Å) | Static variance (Å²) | Thermal σ² at 20 K (Å²) | At 300 K | Range of lengths (Å) | Range of σ² at 300 K |
| --- | --- | --- | --- | --- | --- | --- | --- |
| K–F | 86 | 2.845 | 0.0214 | 0.0091 | 0.0327 | 2.463 to 3.151 | 0.0088 to 0.0579 |
| Mn–F | 6 | 2.100 | 0.0016 | 0.0034 | 0.0057 | 2.068 to 2.156 | 0.0050 to 0.0072 |
| Co–F | 12 | 2.037 | 0.0010 | 0.0032 | 0.0053 | 1.991 to 2.087 | 0.0043 to 0.0062 |
| Cu–F from 1.83 Å | 8 | 1.932 | 0.0039 | 0.0028 | 0.0045 | 1.833 to 1.994 | 0.0027 to 0.0059 |
| Cu–F from 2.21 Å | 4 | 2.252 | 0.0014 | 0.0049 | 0.0128 | 2.215 to 2.289 | 0.0107 to 0.0149 |
| Zn–F | 12 | 2.030 | 0.0013 | 0.0034 | 0.0061 | 1.966 to 2.080 | 0.0044 to 0.0078 |
| Pt–F | 4 | 1.978 | 0.0001 | 0.0018 | 0.0023 | 1.969 to 1.987 | 0.0022 to 0.0023 |

The atoms' vibrations in S366, where β is the reduced partition function ratio for a nominal isotope one unit heavier than the element's mean mass
| Element | Kinetic energy at 300 K (meV) | Mean force constant (N/m) | 1000 ln β per mass unit at 300 K | At 600 K |
| --- | --- | --- | --- | --- |
| F | 45.01 | 100 | 12.06 | 3.16 |
| K | 40.25 | 46 | 1.42 | 0.36 |
| Mn | 42.98 | 190 | 2.91 | 0.75 |
| Co | 43.19 | 214 | 2.85 | 0.73 |
| Cu | 43.33 | 243 | 2.73 | 0.71 |
| Zn | 42.18 | 182 | 1.98 | 0.51 |
| Pt | 41.55 | 461 | 0.55 | 0.14 |

Limits and warnings
The motion is harmonic, so the peaks are symmetric. These values have no error bar of their own.
The potential has no spins, so magnetic order, its heat capacity and its coupling to the lattice are left out.
In S366 50% of the rms force at 600 K isn't harmonic, so its values at that temperature and above are rough.
For K in S366 47% of the rms force isn't harmonic at 300 K, so that element's motion is rough from there.
No separate long-range electric term is added to the phonons, so the splitting of longitudinal from transverse optical modes is missing at Γ and rough near it.
The K–F shell has no clear end, as the next distance after 3.151 Å is 3.242 Å.

Wall time and hardware
The phonons, the pair distributions and the neutron spectra together, in the learned potential, for S366 (40 atoms in the cell): 29 s on one H100 and 20 CPU cores, both shared with up to five other calculations.
